# Phonons of B4PbO7 in DFT: Sn4B6Pb5O18

Calculated with VASP (r²SCAN+rVV10) and phonopy.

## The displacements

| Run | Atom | Displacement (Å) | Energy above the undisplaced cell (meV) | Restoring force over displacement (eV/Å²) | Electronic steps |
| --- | --- | --- | --- | --- | --- |
| 1 | B 1 | 0.0000 0.0200 0.0000 | 5.09 | 26.746 | 10 |
| 2 | B 1 | 0.0000 −0.0093 −0.0177 | 4.49 | 23.758 | 10 |
| 3 | B 1 | −0.0200 0.0000 0.0000 | 7.28 | 37.849 | 11 |
| 4 | B 9 | 0.0000 0.0200 0.0000 | 5.71 | 28.877 | 10 |
| 5 | B 9 | 0.0000 −0.0093 −0.0177 | 6.49 | 33.371 | 11 |
| 6 | B 9 | −0.0200 0.0000 0.0000 | 5.60 | 29.402 | 10 |
| 7 | O 33 | 0.0000 0.0200 0.0000 | 7.03 | 35.337 | 10 |
| 8 | O 33 | 0.0000 −0.0093 −0.0177 | 2.70 | 14.641 | 10 |
| 9 | O 33 | −0.0200 0.0000 0.0000 | 4.87 | 26.427 | 10 |
| 10 | O 37 | 0.0000 0.0200 0.0000 | 2.66 | 14.499 | 10 |
| 11 | O 37 | 0.0000 −0.0093 −0.0177 | 7.47 | 38.424 | 11 |
| 12 | O 37 | −0.0200 0.0000 0.0000 | 5.66 | 28.715 | 10 |
| 13 | O 49 | 0.0000 0.0200 0.0000 | 5.38 | 27.903 | 10 |
| 14 | O 49 | 0.0000 −0.0093 −0.0177 | 5.97 | 30.896 | 10 |
| 15 | O 49 | −0.0200 0.0000 0.0000 | 3.71 | 19.438 | 10 |
| 16 | O 73 | −0.0154 0.0127 0.0000 | 6.08 | 29.897 | 11 |
| 17 | O 73 | 0.0000 −0.0093 −0.0177 | 2.37 | 11.959 | 10 |
| 18 | Pb 89 | −0.0154 0.0127 0.0000 | 1.00 | 6.183 | 11 |
| 19 | Pb 89 | 0.0000 −0.0093 −0.0177 | 1.19 | 6.416 | 10 |
| 20 | B 1 | 0.0000 −0.0200 0.0000 | 5.47 | 27.763 | 10 |
| 21 | B 1 | 0.0000 0.0093 0.0177 | 4.67 | 23.773 | 10 |
| 22 | B 1 | 0.0200 0.0000 0.0000 | 7.60 | 38.346 | 10 |
| 23 | B 9 | 0.0000 −0.0200 0.0000 | 5.92 | 31.066 | 10 |
| 24 | B 9 | 0.0000 0.0093 0.0177 | 6.88 | 35.285 | 10 |
| 25 | B 9 | 0.0200 0.0000 0.0000 | 5.49 | 27.823 | 11 |
| 26 | O 33 | 0.0000 −0.0200 0.0000 | 7.16 | 37.395 | 10 |
| 27 | O 33 | 0.0000 0.0093 0.0177 | 2.81 | 14.690 | 10 |
| 28 | O 33 | 0.0200 0.0000 0.0000 | 5.07 | 25.034 | 11 |
| 29 | O 37 | 0.0000 −0.0200 0.0000 | 2.78 | 14.432 | 11 |
| 30 | O 37 | 0.0000 0.0093 0.0177 | 7.11 | 36.274 | 11 |
| 31 | O 37 | 0.0200 0.0000 0.0000 | 5.85 | 30.611 | 10 |
| 32 | O 49 | 0.0000 −0.0200 0.0000 | 5.21 | 26.786 | 10 |
| 33 | O 49 | 0.0000 0.0093 0.0177 | 5.95 | 30.451 | 10 |
| 34 | O 49 | 0.0200 0.0000 0.0000 | 3.82 | 19.952 | 10 |
| 35 | O 73 | 0.0154 −0.0127 0.0000 | 5.83 | 31.453 | 10 |
| 36 | O 73 | 0.0000 0.0093 0.0177 | 1.95 | 11.893 | 11 |
| 37 | Pb 89 | 0.0154 −0.0127 0.0000 | 1.14 | 6.242 | 10 |
| 38 | Pb 89 | 0.0000 0.0093 0.0177 | 0.97 | 6.609 | 10 |

## The run that the report quotes

```
DAV:   4    -0.123803179340E+04    0.11275E-01   -0.60386E-02 10168   0.109E+00    0.772E-01
DAV:   5    -0.123802403918E+04    0.77542E-02   -0.41798E-02 10800   0.891E-01    0.197E-01
DAV:   6    -0.123802520692E+04   -0.11677E-02   -0.12344E-02 10552   0.379E-01    0.209E-01
DAV:   7    -0.123802469206E+04    0.51486E-03   -0.12726E-03  9960   0.225E-01    0.114E-01
DAV:   8    -0.123802452270E+04    0.16936E-03   -0.17737E-03 10128   0.177E-01    0.271E-02
DAV:   9    -0.123802453138E+04   -0.86787E-05   -0.19510E-04  8952   0.517E-02    0.182E-02
DAV:  10    -0.123802453064E+04    0.73844E-06   -0.10619E-05  5344   0.140E-02
   1 F= -.12380245E+04 E0= -.12380245E+04  d E =-.272658-127
```

```
  FREE ENERGIE OF THE ION-ELECTRON SYSTEM (eV)
  ---------------------------------------------------
  free  energy   TOTEN  =     -1238.02453064 eV

  energy  without entropy=    -1238.02453064  energy(sigma->0) =    -1238.02453064
 POSITION                                       TOTAL-FORCE (eV/Angst)
 -----------------------------------------------------------------------------------
     -8.07442      7.45766     -0.00973        -0.773260     -0.005131      0.096835
     -8.09442     -1.43418     -4.24678        -0.014313      0.007998     -0.015106
     -8.09442      3.01174     -0.00973        -0.017391      0.002002     -0.012844
     -8.09442      3.01174     -4.24678        -0.014267      0.009399     -0.004429
     -8.12444      5.88010     -2.12825        -0.017050     -0.018368      0.020723
     -8.12444     -3.01174     -6.36530        -0.017712     -0.004129     -0.013510
     -8.12444      1.43418     -2.12825        -0.017830     -0.000100      0.002778
     -8.12444      1.43418     -6.36530        -0.016612     -0.030489     -0.009878
     -9.49477      5.21853     -4.13447        -0.007327     -0.001563     -0.000009
     -9.49477     -3.67331     -8.37152         0.006198     -0.086998     -0.024266
     -9.49477      0.77261     -4.13447        -0.011116     -0.003814      0.001781
     -9.49477      0.77261     -8.37152         0.006596      0.031165     -0.004256
     -6.72409     -0.77261     -2.01595         0.009380      0.018645     -0.099344
     -6.72409     -0.77261     -6.25300        -0.003836     -0.002741     -0.003995
     -6.72409      3.67331     -2.01595        -0.001406      0.003289     -0.002709
     -6.72409      3.67331     -6.25300         0.006878      0.004890      0.029475
     -4.08848     -0.77261     -2.01595         0.014468      0.004496     -0.004453
     -4.08848     -0.77261     -6.25300         0.002192     -0.001628     -0.001371
     -4.08848      3.67331     -2.01595         0.000269      0.000824     -0.007557
     -4.08848      3.67331     -6.25300         0.009678      0.003819     -0.000496
     -1.31780      5.21853     -4.13447         0.006290     -0.003312      0.000030
     -1.31780     -3.67331     -8.37152         0.018603     -0.003199     -0.005736
     -1.31780      0.77261     -4.13447         0.007491     -0.004588     -0.001090
     -1.31780      0.77261     -8.37152         0.014652     -0.000639     -0.004709
     -2.68814      5.88010     -2.12825         0.005316     -0.006260     -0.009523
     -2.68814     -3.01174     -6.36530         0.003770     -0.005893     -0.007714
     -2.68814      1.43418     -2.12825         0.003776     -0.005169     -0.008084
     -2.68814      1.43418     -6.36530         0.005344     -0.004046     -0.007555
     -2.71815      7.45766     -0.00973         0.022364      0.008124     -0.007935
     -2.71815     -1.43418     -4.24678         0.015634      0.007192     -0.008699
     -2.71815      3.01174     -0.00973         0.017374      0.005134     -0.007828
     -2.71815      3.01174     -4.24678         0.015616      0.008051     -0.008335
     -6.95882      5.07012     -2.33239         0.002783     -0.004545     -0.008193
     -6.95882      5.07012     -6.56943        -0.000851     -0.014052     -0.006750
     -6.95882      0.62420     -2.33239         0.001630     -0.030778      0.020155
     -6.95882      0.62420     -6.56943        -0.004321      0.000838     -0.002725
     -9.33781      5.45906     -2.72091         0.005229      0.003400     -0.004508
     -9.33781     -3.43278     -6.95796         0.011421      0.022461      0.023335
     -9.33781      1.01314     -2.72091         0.008547      0.006761     -0.006952
     -9.33781      1.01314     -6.95796         0.011585      0.002737      0.011462
     -6.88105      7.87870     -0.60239         0.301156      0.087450     -0.097695
     -6.88105     -1.01314     -4.83944         0.002691     -0.001463      0.000633
     -6.88105      3.43278     -0.60239         0.008647     -0.001279     -0.000023
     -6.88105      3.43278     -4.83944         0.001938     -0.001788     -0.004634
     -3.93153      7.87870     -0.60239        -0.010801     -0.003063     -0.001696
     -3.93153     -1.01314     -4.83944        -0.003759     -0.001409     -0.000707
     -3.93153      3.43278     -0.60239        -0.007520     -0.002113      0.002548
     -3.93153      3.43278     -4.83944        -0.005637     -0.003026     -0.003267
     -2.38414      6.09262     -0.62209        -0.008708      0.000575     -0.001305
     -2.38414      6.09262     -4.85914        -0.005518      0.000785     -0.002405
     -2.38414      1.64670     -0.62209        -0.009340      0.002206     -0.002562
     -2.38414      1.64670     -4.85914        -0.006152      0.000122     -0.002834
     -3.02215      7.24514     -2.74062        -0.006887      0.002450      0.001365
     -3.02215     -1.64670     -6.97767        -0.003351      0.002359     -0.000103
     -3.02215      2.79922     -2.74062        -0.002957      0.001317      0.001172
     -3.02215      2.79922     -6.97767        -0.005381      0.001354      0.000222
     -7.79043      7.24514     -2.74062         0.018474      0.011124      0.017509
     -7.79043     -1.64670     -6.97767         0.006325      0.003636      0.002499
     -7.79043      2.79922     -2.74062         0.003900     -0.001133     -0.002088
     -7.79043      2.79922     -6.97767         0.087529      0.027404     -0.005799
     -8.42843      6.09262     -0.62209         0.087090      0.008619     -0.028243
     -8.42843      6.09262     -4.85914         0.007714      0.002014      0.001816
     -8.42843      1.64670     -0.62209         0.019256      0.021130     -0.006545
     -8.42843      1.64670     -4.85914         0.009831      0.005791     -0.010485
     -1.55253      8.26764     -0.21386        -0.021075      0.000891      0.000928
     -1.55253     -0.62420     -4.45091        -0.015987      0.003794     -0.003150
     -1.55253      3.82172     -0.21386        -0.016170      0.000832     -0.000566
     -1.55253      3.82172     -4.45091        -0.017055      0.003534      0.002107
     -3.85375      5.07012     -2.33239         0.003325     -0.004189      0.000981
     -3.85375      5.07012     -6.56943         0.002057     -0.005710     -0.003333
     -3.85375      0.62420     -2.33239         0.002113     -0.007742     -0.000967
     -3.85375      0.62420     -6.56943        -0.000656     -0.003007     -0.007147
      0.00000      5.63346     -0.35425        -0.007193     -0.024723      0.021643
      0.00000      5.63346     -4.59130        -0.000122     -0.018730      0.020663
      0.00000      1.18754     -0.35425        -0.021402     -0.000642      0.019771
      0.00000      1.18754     -4.59130         0.000861     -0.020605      0.023244
     -5.40629     -1.18754     -2.47277        -0.021144      0.018985      0.038767
     -5.40629     -1.18754     -6.70982         0.000578      0.016602      0.017016
     -5.40629      3.25838     -2.47277         0.000712      0.016101      0.021055
     -5.40629      3.25838     -6.70982        -0.008758      0.016637      0.012195
     -1.47476      5.45906     -2.72091        -0.009521     -0.000389     -0.000232
     -1.47476     -3.43278     -6.95796        -0.008250      0.005008      0.003855
     -1.47476      1.01314     -2.72091        -0.007360      0.005606      0.000087
     -1.47476      1.01314     -6.95796        -0.008516      0.002787      0.001854
     -9.26004      8.26764     -0.21386         0.216758     -0.077114      0.019975
     -9.26004     -0.62420     -4.45091         0.016277      0.001901     -0.000818
     -9.26004      3.82172     -0.21386         0.010981     -0.000582     -0.000198
     -9.26004      3.82172     -4.45091         0.016230      0.000949     -0.000791
      0.00000      7.54832     -2.01469         0.032361      0.015676      0.038565
      0.00000     -1.34352     -6.25174         0.002471      0.001913      0.001641
      0.00000      3.10240     -2.01469         0.001525      0.002563      0.008823
      0.00000      3.10240     -6.25174         0.012376      0.009073     -0.020006
     -5.40629      5.78944     -4.13322         0.000503     -0.008784      0.002769
     -5.40629     -3.10240     -8.37026         0.011620      0.018898      0.010430
     -5.40629      1.34352     -4.13322         0.003888     -0.001653      0.002520
     -5.40629      1.34352     -8.37026         0.034249     -0.044732      0.014927
 -----------------------------------------------------------------------------------
    total drift:                                0.000051     -0.005875      0.008718
```

## Frequencies at the wave vectors that the supercell holds, in THz

(0.500, 0.000, 0.000): 1.67 1.67 2.31 2.31 2.92 2.92 5.88 5.88 6.71 6.71 6.94 6.94 8.30 8.30 8.50 8.50 9.08 9.08 11.56 11.56 12.70 12.70 13.20 13.20 14.31 14.31 14.87 14.87 15.89 15.89 16.03 16.03 18.08 18.08 18.64 18.64 19.82 19.82 20.01 20.01 20.71 20.71 20.76 20.76 22.14 22.14 22.31 22.31 24.17 24.17 24.65 24.65 27.67 27.67 28.52 28.52 29.61 29.61 30.32 30.32 30.46 30.46 31.32 31.32 33.47 33.47 34.90 34.90 35.27 35.27 35.80 35.80

(−0.250, 0.500, 0.000): 2.21 2.24 2.24 2.34 2.44 2.47 5.68 6.21 6.23 7.39 7.74 8.31 8.69 8.90 9.38 9.77 9.81 10.47 10.95 11.46 12.24 12.96 12.98 13.30 13.48 14.32 14.50 14.66 15.43 15.71 16.59 17.22 17.72 17.86 17.86 18.04 19.19 19.25 19.46 19.78 20.56 20.70 20.98 21.11 22.32 22.35 23.47 23.67 23.72 24.15 25.35 25.94 26.00 26.12 27.03 28.12 28.78 29.53 30.44 30.64 31.22 31.35 31.82 32.32 33.55 33.57 33.76 34.19 34.84 35.05 36.06 36.36

Further known sources of error: the phonons' missing dipole–dipole term; the form of the fit or interpolation.
